# Thermal conductivity of the lattice: K5Mn5Se3Br9, polymorph S57

The nominal charges in K5Mn5Se3Br9 are K +1, Mn +2, Se -2 and Br -1.

Thermal conductivity of the lattice of polymorph S57, from three-phonon and isotope scattering in the learned potential (phono3py, relaxation times, with the terms between branches)
| T (K) | Mean over directions (W/(m K)) | Share from coherence between branches |
| --- | --- | --- |
| 100 | 0.891 | 11% |
| 200 | 0.536 | 27% |
| 300 | 0.429 | 40% |
| 600 | 0.328 | 60% |
| 900 | 0.295 | 71% |

At 300 K, in W/(m K)
| Mean | Error bar | Along a | Along b | Along c | Mean with 30 nm grains |
| --- | --- | --- | --- | --- | --- |
| 0.43 | ±0.06 | 0.731 | 0.309 | 0.270 | 0.382 |

Sources of the error bar of S57, added in quadrature
| Source | Arithmetic | Change (W/(m K)) |
| --- | --- | --- |
| Mesh, carried on to an endless one | (0.429 − 0.408)/(∛(312/120) − 1) | 0.056 |
| Range of the constants | 0.398 − 0.408 | −0.010 |

Diffusivity κ/C and effusivity √(κC) of S57, from the mean conductivity and the harmonic heat capacity
| T (K) | κ (W/(m K)) | C (MJ/(m³ K)) | Diffusivity (mm²/s) | Effusivity (W √s/(m² K)) |
| --- | --- | --- | --- | --- |
| 100 | 0.891 | 1.07 | 0.829 | 980 |
| 300 | 0.429 | 1.34 | 0.321 | 760 |
| 600 | 0.328 | 1.37 | 0.239 | 670 |

The modes of S57 at 300 K, with medians weighted by the heat carried as particles
| Median frequency (THz) | Speed (km/s) | Lifetime (ps) | Mean free path (nm) |
| --- | --- | --- | --- |
| 1.0 | 0.91 | 3.7 | 3.2 |

Anharmonicity of S57
| T (K) | Width ÷ frequency, capped at 100%, mean by heat capacity | Heat capacity in overdamped modes | Anharmonic share of the rms force |
| --- | --- | --- | --- |
| 100 | 1.5% | 0.0% | 20% |
| 300 | 4.6% | 0.0% | 33% |
| 600 | 9.1% | 0.0% | 52% |

Limits and warnings
The bar is the mean's alone, and covers the mesh and the range of the third-order constants, but those constants weren't tested against DFT for S57. It doesn't cover the harmonic supercell's size, four-phonon scattering, the shift of frequencies with temperature or defects, which may matter more.
For these phonons DFT's structure of S57 was relaxed afresh in the learned potential, which changed it by 0.7% in volume and up to 1.20 Å in an atom's place. The phonons are those of the result, which can differ from the search's structure too.
The potential has no spins, so magnetic order, its heat capacity and its coupling to the lattice are left out.
In S57 52% of the rms force at 600 K isn't harmonic, so its values at that temperature and above are rough.
For K in S57 41% of the rms force isn't harmonic at 300 K, so that element's motion is rough from there.
No separate long-range electric term is added to the phonons, so the splitting of longitudinal from transverse optical modes is missing at Γ and rough near it.
The values are for a perfect crystal, and assume that the phase survives at each temperature.

Wall time and hardware
The test of anharmonicity, the third-order constants and phono3py's three runs, in the learned potential, for S57 (22 atoms in the cell): 624 s on one H100 and 20 CPU cores, both shared with up to five other calculations.


Relaxed in the learned potential, S57 has the same structure as S21, with no atom over 0.01 Å from its counterpart. So these
  values are that one structure's, and can't tell those polymorphs apart.



Further known sources of error: the mesh of k-points or wave vectors.